# The study of a defect for F2-1: Na13Li5Cu4Ag2Cl24

Its self-consistent runs, the preliminary ones and those for corrections included. Energies and band edges depend on the cutoff and k-points, and different programs and functionals share no zero. A gap that is reported also takes in k-points off these meshes
| Program | Functional | Cutoff (eV) | Cell | Å³/atom | k-points | Energy (eV) | Band edges on its mesh (eV) | Pressure (GPa) | Largest force (eV/Å) |
| --- | --- | --- | --- | --- | --- | --- | --- | --- | --- |
| Our DFT code | r2scan+rvv10 | 500 | Na13Li5Ag2Cu4Cl24 | 20.030 | 7 | −88166.76021 | 4.9310 7.2021 | 0.185 | 0.0229 |
| Our DFT code | r2scan+rvv10 | 500 | Na13Li5Ag2Cu4Cl24 | 20.164 | 7 | −88166.76553 | 4.8694 7.1267 | −0.015 | 0.0082 |
| Our DFT code | r2scan+rvv10 | 500 | Na13Li5Ag2Cu4Cl24 | 20.164 | 23 | −88166.76572 | 4.8838 7.1267 | −0.015 | 0.0082 |
| Our DFT code | r2scan (the frozen core as stored) | 500 | Na13Li5Ag2Cu4Cl24 | 20.164 | 7 | −88195.91201 | 4.8873 7.1828 | 0.722 | 0.0165 |
| Our DFT code | r2scan (the frozen core as stored) | 500 | Na13Li5Ag2Cu4Cl24 | 20.164 | 23 | −88195.91219 | 4.9017 7.1828 | 0.722 | 0.0165 |
| Our DFT code | r2scan (the frozen core as stored) | 500 | Na13Li5Ag2Cu4Cl24 | 20.164 | 23 | −88195.91219 | 4.9017 7.1828 |  |  |
| Our DFT code | hse06 (the frozen core as stored) | 500 | Na13Li5Ag2Cu4Cl24 | 20.164 | 6 | −88030.97311 | 3.8303 7.3792 |  |  |
| Our DFT code | r2scan (the frozen core as stored) | 500 | Na13Li5Ag2Cu4Cl24 | 20.164 | 14 | −88195.91219 | 4.9063 7.1828 | 0.722 | 0.0165 |
| VASP | r2scan | 330 | Na13Li5Ag2Cu4Cl24 | 20.164 | 14 | −369.68429 |  | 0.526 | 0.0226 |
| VASP | r2scan+rvv10 | 330 | Na13Li5Ag2Cu4Cl24 | 20.164 | 14 | −359.24265 |  | −0.200 | 0.0239 |
| Our DFT code | r2scan | 500 | Na13Li5Ag2Cu4Cl24 | 20.164 | 7 | −88195.92682 | 4.8900 7.1882 | 0.738 | 0.0163 |
| Our DFT code | r2scan | 500 | Na13Li5Ag2Cu4Cl24 | 20.164 | 23 | −88195.92700 | 4.9043 7.1882 | 0.738 | 0.0163 |
| Our DFT code | r2scan | 500 | Na13Li5Ag2Cu4Cl24 | 20.164 | 7 | −88195.92682 | 4.8900 7.1882 |  |  |
| Our DFT code | r2scan | 500 | Na13Li5Ag2Cu4Cl24 | 20.164 | 10 | −88195.92700 | 4.9065 7.1882 |  |  |
| VASP | r2scan+rvv10 | 330 | Ag1 | 17.278 | 104 | −21.04334 |  | −2.380 | 0.0000 |
| VASP | r2scan+rvv10 | 330 | Cu1 | 11.438 | 145 | −10.54021 |  | −0.856 | 0.0000 |
| VASP | r2scan+rvv10 | 330 | Li1 | 21.007 | 104 | −2.31577 |  | 0.021 | 0.0000 |
| VASP | r2scan+rvv10 | 330 | Na1 | 37.656 | 56 | −3.27556 |  | −0.249 | 0.0000 |
| Our DFT code | r2scan+rvv10 (spin) | 500 | Ag1Cl1 | 21.444 | 16 | −8686.32913 | 7.6884 9.1036 | −1.591 | 0.0000 |
| Our DFT code | r2scan+rvv10 | 500 | Ag1Cl1 | 20.808 | 10 | −8686.33447 | 8.0566 9.6260 | −0.030 | 0.0000 |
| Our DFT code | r2scan+rvv10 | 500 | Ag1Cl1 | 20.808 | 45 | −8686.33623 | 8.2089 9.6254 | −0.056 | 0.0000 |
| Our DFT code | r2scan+rvv10 (spin) | 500 | Cl4Cu3 | 20.841 | 12 | −24226.81543 |  | −0.455 | 0.0482 |
| Our DFT code | r2scan+rvv10 (spin) | 500 | Cl4Cu3 | 20.550 | 18 | −24226.83278 |  | −0.220 | 0.0296 |
| Our DFT code | r2scan+rvv10 | 420 | Cl4Cu3 | 20.550 | 20 | −24226.79570 |  | −0.410 | 0.0118 |
| Our DFT code | r2scan+rvv10 (spin) | 420 | Cl4Cu3 | 20.550 | 20 | −24226.81629 |  | −0.215 | 0.0268 |
| Our DFT code | r2scan+rvv10 (spin) | 420 | Cl4Cu3 | 20.550 | 20 | −24226.81635 |  | −0.211 | 0.0262 |
| Our DFT code | r2scan+rvv10 (spin) | 420 | Cl4Cu3 | 20.550 | 26 | −24226.81633 |  | −0.212 | 0.0259 |
| Our DFT code | r2scan+rvv10 (spin) | 500 | Cl4Cu3 | 20.550 | 66 | −24226.83334 |  | −0.210 | 0.0299 |
| Our DFT code | r2scan+rvv10 (spin) | 500 | Li1Cl1 | 16.998 | 20 | −1292.07630 | 1.2589 8.3681 | −1.232 | 0.0000 |
| Our DFT code | r2scan+rvv10 | 500 | Li1Cl1 | 16.384 | 16 | −1292.08098 | 1.5826 8.9243 | 0.025 | 0.0000 |
| Our DFT code | r2scan+rvv10 | 500 | Li1Cl1 | 16.384 | 56 | −1292.08111 | 1.5824 8.9242 | 0.021 | 0.0000 |
| Our DFT code | r2scan+rvv10 (spin) | 500 | Na1Cl1 | 21.943 | 16 | −2575.26157 | 0.8381 6.7464 | −0.482 | 0.0000 |
| Our DFT code | r2scan+rvv10 | 500 | Na1Cl1 | 21.677 | 10 | −2575.26246 | 0.9345 6.8956 | −0.138 | 0.0000 |
| Our DFT code | r2scan+rvv10 | 500 | Na1Cl1 | 21.677 | 45 | −2575.26263 | 0.9342 6.8955 | −0.141 | 0.0000 |

Its other runs
| Program | Run | Functional | Cutoff or basis | Atoms | k-mesh | Charge | Energy (eV) | Levels round the gap (eV) |
| --- | --- | --- | --- | --- | --- | --- | --- | --- |
| VASP | supercell | pbesol | 300 eV | 96 | one point |  | −338.13088 | 2.749 2.788 4.928 5.598 |
| VASP | supercell | pbesol | 300 eV | 95 | one point | +1 | −336.05899 | 2.725 2.764 4.758 5.347 |
| VASP | supercell | pbesol | 300 eV | 95 | one point | +1 | −336.71758 | 2.623 2.677 4.773 5.323 |
| VASP | supercell | pbesol | 300 eV | 95 | one point | +1 | −336.77002 | 2.619 2.682 4.756 5.403 |
| VASP | supercell | pbesol | 300 eV | 95 | one point | -1 | −329.71939 | 2.675 2.840 4.982 5.591 |
| VASP | supercell | pbesol | 300 eV | 95 | one point | -1 | −329.72675 | 2.689 2.901 4.974 5.597 |
| VASP | supercell | pbesol | 300 eV | 95 | one point | -1 | −329.72980 | 2.684 2.883 4.979 5.598 |
| VASP | supercell | pbesol | 300 eV | 95 | one point | +1 | −336.77222 | 2.618 2.674 4.755 5.405 |
| VASP | supercell | pbesol | 300 eV | 95 | one point |  | −332.29958 | 2.649 4.116 5.064 5.590; 2.599 2.653 4.352 5.113 |
| VASP | supercell | pbesol | 300 eV | 95 | one point |  | −332.85756 | 2.657 3.027 4.996 5.612; 2.611 2.659 3.465 5.013 |
| VASP | supercell | pbesol | 300 eV | 95 | one point |  | −332.30082 | 2.649 4.152 5.065 5.597; 2.597 2.653 4.379 5.115 |
| VASP | supercell | r2scan+rvv10 | 330 eV | 96 | one point |  | −718.54358 | 2.556 2.601 5.108 5.741 |
| VASP | supercell | r2scan+rvv10 | 330 eV | 95 | one point | +1 | −712.56691 | 2.437 2.491 4.836 5.466 |
| VASP | supercell | r2scan+rvv10 | 330 eV | 95 | one point | -1 | −705.83914 | 2.490 2.737 5.141 5.754 |
| VASP | supercell | r2scan+rvv10 | 330 eV | 95 | one point |  | −708.90444 | 2.461 2.687 5.148 5.758; 2.427 2.468 3.465 5.169 |
| VASP | supercell | pbesol | 300 eV | 96 | one point |  | −338.12940 | 2.741 2.781 4.923 5.591 |
| VASP | supercell | r2scan+rvv10 | 330 eV | 95 | one point | -1 | −705.09611 | 2.833 4.127 5.079 5.691 |
